# Phonons of SbBr3 in DFT: Rb3Sb5Br28

Calculated with VASP (r²SCAN+rVV10) and phonopy.

## The displacements

| Run | Atom | Displacement (Å) | Energy above the undisplaced cell (meV) | Restoring force over displacement (eV/Å²) | Electronic steps |
| --- | --- | --- | --- | --- | --- |
| 1 | Br 1 | 0.0057 0.0149 0.0121 | 0.40 | 2.592 | 10 |
| 2 | Br 1 | 0.0057 −0.0149 0.0121 | 1.53 | 6.332 | 12 |
| 3 | Br 1 | 0.0200 0.0000 0.0002 | 0.79 | 3.766 | 11 |
| 4 | Br 5 | 0.0057 0.0149 0.0121 | 1.25 | 6.020 | 13 |
| 5 | Br 5 | 0.0057 −0.0149 0.0121 | 0.73 | 3.549 | 10 |
| 6 | Br 5 | 0.0200 0.0000 0.0002 | 0.74 | 3.439 | 11 |
| 7 | Br 9 | 0.0057 0.0149 0.0121 | 0.56 | 2.248 | 11 |
| 8 | Br 9 | 0.0057 −0.0149 0.0121 | 0.40 | 2.149 | 10 |
| 9 | Br 9 | 0.0200 0.0000 0.0002 | 1.44 | 6.839 | 10 |
| 10 | Sb 49 | 0.0057 0.0149 0.0121 | 1.66 | 8.992 | 11 |
| 11 | Sb 49 | 0.0057 −0.0149 0.0121 | 1.28 | 8.177 | 12 |
| 12 | Sb 49 | 0.0200 0.0000 0.0002 | 1.88 | 9.346 | 11 |
| 13 | Br 1 | −0.0057 −0.0149 −0.0121 | 0.63 | 2.588 | 11 |
| 14 | Br 1 | −0.0057 0.0149 −0.0121 | 0.94 | 6.028 | 13 |
| 15 | Br 1 | −0.0200 0.0000 −0.0002 | 0.68 | 3.631 | 11 |
| 16 | Br 5 | −0.0057 −0.0149 −0.0121 | 1.15 | 5.836 | 11 |
| 17 | Br 5 | −0.0057 0.0149 −0.0121 | 0.69 | 3.514 | 10 |
| 18 | Br 5 | −0.0200 0.0000 −0.0002 | 0.63 | 3.404 | 12 |
| 19 | Br 9 | −0.0057 −0.0149 −0.0121 | 0.34 | 2.215 | 11 |
| 20 | Br 9 | −0.0057 0.0149 −0.0121 | 0.46 | 2.092 | 11 |
| 21 | Br 9 | −0.0200 0.0000 −0.0002 | 1.40 | 7.333 | 11 |
| 22 | Sb 49 | −0.0057 −0.0149 −0.0121 | 1.94 | 9.081 | 11 |
| 23 | Sb 49 | −0.0057 0.0149 −0.0121 | 2.06 | 8.471 | 12 |
| 24 | Sb 49 | −0.0200 0.0000 −0.0002 | 1.83 | 9.262 | 12 |

## The run that the report quotes

```
DAV:   5    -0.107552934651E+04   -0.24116E-03   -0.75473E-03  1280   0.534E-01    0.925E-02
DAV:   6    -0.107552930511E+04    0.41403E-04   -0.12550E-03  1176   0.379E-01    0.544E-02
DAV:   7    -0.107552926402E+04    0.41092E-04   -0.30581E-04  1280   0.915E-02    0.240E-02
DAV:   8    -0.107552927077E+04   -0.67565E-05   -0.30777E-05   912   0.549E-02    0.111E-02
DAV:   9    -0.107552925689E+04    0.13881E-04   -0.38232E-05   704   0.297E-02    0.382E-03
DAV:  10    -0.107552925334E+04    0.35556E-05   -0.15763E-06   432   0.218E-02    0.202E-03
DAV:  11    -0.107552925442E+04   -0.10841E-05   -0.87969E-07   408   0.113E-02
   1 F= -.10755293E+04 E0= -.10755293E+04  d E =-.699300E-29
```

```
  FREE ENERGIE OF THE ION-ELECTRON SYSTEM (eV)
  ---------------------------------------------------
  free  energy   TOTEN  =     -1075.52925442 eV

  energy  without entropy=    -1075.52925442  energy(sigma->0) =    -1075.52925442
 POSITION                                       TOTAL-FORCE (eV/Angst)
 -----------------------------------------------------------------------------------
      4.71754     -2.50200      8.34339         0.041741      0.001945      0.040362
     11.42879     -2.50200      8.40513        -0.004966      0.013801     -0.006885
     11.42879      7.34349      8.40513        -0.002065      0.013162     -0.004734
      4.71754      7.34349      8.34339        -0.002500      0.013666     -0.006553
     18.14370     -5.47202     10.62174         0.036772      0.043434      0.005544
     11.43245     -5.47202     10.55999        -0.004545     -0.001620     -0.000851
     11.43245      4.37347     10.55999        -0.002887     -0.001211     -0.000015
     18.14370      4.37347     10.62174        -0.002139     -0.001491     -0.001502
      8.05081     -4.15621      9.50781         0.103153     -0.057396     -0.052649
     14.76206     -4.15621      9.56955        -0.005866     -0.003046     -0.000027
     14.76206      5.68928      9.56955        -0.002605     -0.005375     -0.001771
      8.05081      5.68928      9.50781        -0.001816     -0.005314     -0.002348
     14.36844      0.76653      2.69932         0.004520     -0.006868      0.000837
      7.65719      0.76653      2.63758         0.001556     -0.005299      0.002357
     11.41794      0.76653     10.67276         0.000920     -0.005497      0.003101
     18.12919      0.76653     10.73450         0.006356     -0.003430      0.000622
      8.03629     -0.54927      9.62057         0.009335     -0.006528      0.001949
     14.74755     -0.54927      9.68232         0.002007      0.000033      0.000855
     10.98680     -0.54927      1.64714         0.001819      0.000710      0.002072
      4.27555     -0.54927      1.58539         0.003440     -0.002232      0.000093
     16.66479     -2.42074     12.45359         0.012048     -0.010955      0.003039
      9.95354     -2.42074     12.39185        -0.004601     -0.013622     -0.008418
      6.19279     -2.42074      4.35667        -0.001265     -0.013084     -0.003805
     12.90404     -2.42074      4.41841        -0.002815     -0.013626     -0.006579
      4.27921      2.42074      3.74025         0.004480      0.014491      0.006419
     10.99046      2.42074      3.80200         0.002112      0.013998      0.006611
     14.75121      2.42074     11.83718         0.002175      0.013575      0.006573
      8.03995      2.42074     11.77543         0.002766      0.012602      0.004495
     12.90770      0.54927      6.57328        -0.002805      0.000898     -0.000545
      6.19645      0.54927      6.51153        -0.000514     -0.000220     -0.000177
      9.95720      0.54927     14.54671        -0.002478      0.000524     -0.001014
     16.66845      0.54927     14.60846        -0.002359      0.002874      0.000924
      6.57556     -0.76653     13.49453         0.001350      0.007184     -0.003113
     13.28681     -0.76653     13.55627        -0.004217      0.004335     -0.001355
      9.52606     -0.76653      5.52109        -0.000891      0.006278     -0.003334
      2.81481     -0.76653      5.45935        -0.003556      0.004588     -0.001693
     12.89319      4.15621      6.68604         0.003365      0.004991      0.002321
      6.18194      4.15621      6.62430         0.001592      0.005179      0.002708
      6.18194     -5.68928      6.62430         0.003125      0.006481      0.003964
     12.89319     -5.68928      6.68604         0.001913      0.005320      0.002062
      2.80029      5.47202      5.57211         0.006868      0.002776      0.002087
      9.51155      5.47202      5.63385         0.002279      0.000560      0.000653
      9.51155     -4.37347      5.63385         0.002582      0.000445      0.001876
      2.80029     -4.37347      5.57211         0.002758      0.000701      0.000774
     16.22646      2.50200      7.85046         0.003467     -0.013297      0.008773
      9.51521      2.50200      7.78872         0.002792     -0.013840      0.006650
      9.51521     -7.34349      7.78872         0.003220     -0.012702      0.007143
     16.22646     -7.34349      7.85046         0.002216     -0.013190      0.005680
      5.94807     -3.17935     10.51431        -0.188295      0.008710      0.022874
     12.63932     -3.17935     10.57587         0.007494     -0.006763      0.022262
     12.63932      6.66614     10.57587        -0.001316     -0.004901      0.020892
      5.92807      6.66614     10.51413        -0.001980     -0.006028      0.024158
      3.06868      1.74339      1.56951        -0.008896     -0.005668     -0.020885
      9.77993      1.74339      1.63126         0.003590     -0.007688     -0.024549
     13.54068      1.74339      9.66644         0.003550     -0.006791     -0.025070
      6.82943      1.74339      9.60469        -0.009069      0.000015     -0.019919
     17.87532     -1.74339     14.62434        -0.012924      0.000796      0.010352
     11.16407     -1.74339     14.56259         0.001590      0.008310      0.027618
      7.40332     -1.74339      6.52741        -0.013285      0.007136      0.018974
     14.11457     -1.74339      6.58916         0.001645      0.006714      0.023131
     15.01593      3.17935      5.67972        -0.004960      0.005142     -0.031011
      8.30468      3.17935      5.61797         0.002501      0.005735     -0.023294
      8.30468     -6.66614      5.61797         0.001316      0.004212     -0.027268
     15.01593     -6.66614      5.67972         0.001204      0.006359     -0.021443
 -----------------------------------------------------------------------------------
    total drift:                                0.003767     -0.001359     -0.001651
```

## Frequencies at the wave vectors that the supercell holds, in THz

(0.000, 0.500, 0.500): 0.69 0.69 0.78 0.78 0.95 0.95 1.02 1.02 1.28 1.28 1.51 1.51 1.55 1.55 1.62 1.62 1.97 1.97 2.02 2.02 2.02 2.02 2.26 2.26 2.61 2.61 2.76 2.76 3.01 3.01 3.09 3.09 3.13 3.13 3.24 3.24 5.57 5.57 6.04 6.04 6.34 6.34 6.37 6.37 6.75 6.75 7.07 7.07

(0.500, 0.500, 0.000): 0.72 0.72 0.89 0.89 1.04 1.04 1.24 1.24 1.37 1.37 1.46 1.46 1.63 1.63 1.81 1.81 1.82 1.82 2.01 2.01 2.09 2.09 2.21 2.21 2.65 2.65 2.72 2.72 2.88 2.88 2.89 2.89 3.16 3.16 3.17 3.17 5.58 5.58 6.03 6.03 6.18 6.18 6.62 6.62 6.73 6.73 7.03 7.03

(0.500, 0.000, 0.500): 0.92 0.92 1.05 1.05 1.09 1.09 1.21 1.21 1.25 1.25 1.45 1.45 1.58 1.58 1.67 1.67 1.80 1.80 2.04 2.04 2.12 2.12 2.17 2.17 2.64 2.64 2.72 2.72 2.87 2.87 2.94 2.94 3.16 3.16 3.21 3.21 5.57 5.57 6.01 6.01 6.17 6.17 6.59 6.59 6.92 6.92 6.97 6.97

Further known sources of error: the electrons' incomplete convergence; the phonons' missing dipole–dipole term.
